# Molecular dynamics: survival, melting and thermal motion: Os5Pd3, polymorph S6

Os5Pd3 is treated as an alloy, with no charges.

Heating polymorph S6 at 20 K/ps and zero pressure in the learned potential (480 atoms, classical nuclei, and no surface, so a crystal superheats); ± is the standard error over runs, or half the step between readings if larger; sliding layers or chains would also count as lost order and as flow
run   mean order stays under 0.25 (K)  all atoms flow (K)  run ended (K)
1     3541                             3620                3819, the run's limit
2     3103                             3740                3819, the run's limit
3     3501                             3620                3819, the run's limit
mean  3382 ± 140                       3660 ± 40

A slab of the crystal beside its melt
no result: The heating gave no melt.

Fixed temperatures, 50 ps each; ± is from five blocks; the enthalpy is from the crystal at rest; order is 1 at rest, and falls to 0 in a liquid but also where whole layers slide or groups turn; moves are over the last 40 ps, after settling; relaxed is the last frame at 0 K against the start
T set (K)  found (K)  enthalpy (meV/atom)  V (Å³/atom)     mean order  elements' order  atoms beyond 2 Å, 6 Å (%)  relaxed (meV/atom)
300        300        78.2 ± 0.4           14.338 ± 0.003  0.99        0.98 to 0.99     0, 0                       0.0
975        972        257.8 ± 1.7          14.561 ± 0.005  0.95        0.94 to 0.97     0, 0                       0.0
1650       1671       453.8 ± 3.2          14.828 ± 0.007  0.90        0.84 to 0.93     0, 0                       0.0
2300       2271       627.6 ± 2.0          15.076 ± 0.006  0.59        0.27 to 0.78     0, 0                       -6.4
2975       2983       954.0 ± 2.1          16.053 ± 0.022  0.18        0.00 to 0.29     39, 34                     40.7

The runs that lost their order. Lost order needn't be melting: an element whose atoms stay, or that keeps a reflection well above chance (2/√atoms), is still ordered, as when groups turn or layers or chains slide. Its size is the Bragg amplitude per atom, at most 1, over three frames from the last fifth of the run, and only reflections over chance or 0.5 at rest are searched. Indices refer to the smallest cell (a, b, c = 2.73, 2.73, 35.31 Å; α, β, γ = 88°, 88°, 60°), whose axes needn't be the conventional cell's
T (K)  element  atoms  beyond 2 Å  beyond 6 Å  its strongest reflection  at rest  at the end  chance can give
2975   Pd       180    180         164         0 0 1                     0.78     0.72        0.15
2975   Os       300    5           0           1 1 10                    0.26     0.78        0.12

Straight lines through the runs set at 300, 975 and 1650 K, against the temperatures found
volume expansion (10⁻⁶/K)  25 ± 1
heat capacity (k/atom)     3.18 ± 0.04

Motion with no defects put in: the thermal factor B at 300 K, which is 8π² times an atom's variance along one direction, among those that kept to one site; and the moves from start to end of 40 ps at 2300 K; D is an upper limit where under two atoms went 6 Å
element  B (Å²)       atoms in B  atoms beyond 2 Å  beyond 6 Å  D (cm²/s)
Pd       0.35 ± 0.01  180         0 of 180          0           not resolved
Os       0.15 ± 0.01  300         0 of 300          0           not resolved

Wall time and hardware
Molecular dynamics (heating, fixed temperatures) in the learned potential, 480 atoms, 272364 configurations: 1702 s on one NVIDIA H100 shared with up to 1 other run
